# The study of a defect for F2-1: TaVAu2O6

Its self-consistent runs, the preliminary ones and those for corrections included. Energies and band edges depend on the cutoff and k-points, and different programs and functionals share no zero. A gap that is reported also takes in k-points off these meshes
| Program | Functional | Cutoff (eV) | Cell | Å³/atom | k-points | Energy (eV) | Band edges on its mesh (eV) | Pressure (GPa) | Largest force (eV/Å) |
| --- | --- | --- | --- | --- | --- | --- | --- | --- | --- |
| Our DFT code | r2scan+rvv10 | 500 | Au4Ta2V2O12 | 13.321 | 14 | −85184.44642 | 10.5049 11.6495 | −0.470 | 0.1400 |
| Our DFT code | r2scan+rvv10 | 500 | Au4Ta2V2O12 | 13.297 | 14 | −85184.44879 | 10.5536 11.7103 | −0.010 | 0.0064 |
| Our DFT code | r2scan+rvv10 | 500 | Au4Ta2V2O12 | 13.297 | 44 | −85184.44999 | 10.7393 11.6278 | −0.012 | 0.0070 |
| Our DFT code | r2scan (the frozen core as stored) | 500 | Au4Ta2V2O12 | 13.297 | 14 | −85207.38721 | 10.5677 11.7284 | 1.455 | 0.0767 |
| Our DFT code | r2scan (the frozen core as stored) | 500 | Au4Ta2V2O12 | 13.297 | 44 | −85207.38840 | 10.7522 11.6471 | 1.453 | 0.0748 |
| Our DFT code | r2scan (the frozen core as stored) | 500 | Au4Ta2V2O12 | 13.297 | 44 | −85207.38840 | 10.7522 11.6471 |  |  |
| Our DFT code | hse06 (the frozen core as stored) | 500 | Au4Ta2V2O12 | 13.297 | 20 | −85108.17254 | 10.4708 11.9842 |  |  |
| Our DFT code | r2scan (the frozen core as stored) | 500 | Au4Ta2V2O12 | 13.297 | 24 | −85207.38863 | 10.7409 11.6906 | 1.454 | 0.0742 |
| VASP | r2scan | 420 | Au4Ta2V2O12 | 13.297 | 24 | −437.99581 |  | 0.734 | 0.4682 |
| VASP | r2scan+rvv10 | 420 | Au4Ta2V2O12 | 13.297 | 24 | −433.71324 |  | −0.578 | 0.5177 |
| Our DFT code | r2scan | 500 | Au4Ta2V2O12 | 13.297 | 14 | −85207.36107 | 10.5707 11.7337 | 1.560 | 0.0606 |
| Our DFT code | r2scan | 500 | Au4Ta2V2O12 | 13.297 | 44 | −85207.36226 | 10.7552 11.6523 | 1.558 | 0.0600 |
| Our DFT code | r2scan | 500 | Au4Ta2V2O12 | 13.297 | 30 | −85207.36214 | 10.6202 11.6844 |  |  |
| VASP | r2scan+rvv10 | 420 | Au1 | 17.537 | 104 | −50.38272 |  | −1.647 | 0.0000 |
| VASP | r2scan+rvv10 | 420 | Ta1 | 18.044 | 104 | −48.41503 |  | −0.911 | 0.0000 |
| VASP | r2scan+rvv10 | 420 | V1 | 13.261 | 145 | −13.81436 |  | −1.153 | 0.0000 |
| Our DFT code | r2scan+rvv10 (spin) | 500 | Au4O6 | 13.332 | 20 | −56037.39884 | 10.7423 12.1685 | −2.607 | 0.1681 |
| Our DFT code | r2scan+rvv10 | 500 | Au4O6 | 12.969 | 16 | −56037.43993 | 11.2648 12.7080 | 0.026 | 0.0157 |
| Our DFT code | r2scan+rvv10 | 500 | Au4O6 | 12.969 | 72 | −56037.44053 | 11.2730 12.6275 | 0.026 | 0.0155 |
| Our DFT code | r2scan+rvv10 (spin) | 500 | Ta8V8O40 | 16.388 | 6 | −125646.98796 | 2.7306 5.2665 | −0.913 | 0.3315 |
| Our DFT code | r2scan+rvv10 | 500 | Ta8V8O40 | 15.866 | 6 | −125647.12404 | 2.9049 5.6821 | −0.005 | 0.0254 |
| Our DFT code | r2scan+rvv10 | 500 | Ta8V8O40 | 15.866 | 15 | −125647.12446 | 2.9049 5.6821 | −0.005 | 0.0254 |
| Our DFT code | r2scan+rvv10 (spin) | 500 | V8O14 | 10.077 | 26 | −31309.39162 |  | −3.266 | 0.2239 |
| Our DFT code | r2scan+rvv10 (spin) | 500 | V8O14 | 9.931 | 37 | −31309.44577 |  | 0.025 | 0.0180 |
| Our DFT code | r2scan+rvv10 | 420 | V8O14 | 9.931 | 51 | −31305.13795 |  | −6.154 | 1.1216 |
| Our DFT code | r2scan+rvv10 (spin) | 420 | V8O14 | 9.931 | 51 | −31309.36033 |  | 0.050 | 0.0230 |
| Our DFT code | r2scan+rvv10 (spin) | 420 | V8O14 | 9.931 | 51 | −31308.56031 |  | 0.559 | 0.6960 |
| Our DFT code | r2scan+rvv10 (spin) | 420 | V8O14 | 9.931 | 51 | −31308.61958 | 11.8063 11.8252 | 0.329 | 0.7563 |
| Our DFT code | r2scan+rvv10 (spin) | 420 | V8O14 | 9.931 | 51 | −31308.75975 |  | 0.346 | 0.9708 |
| Our DFT code | r2scan+rvv10 (spin) | 420 | V8O14 | 9.931 | 51 | −31308.82720 | 11.7812 11.8421 | 0.567 | 0.3879 |
| Our DFT code | r2scan+rvv10 (spin) | 420 | V8O14 | 9.931 | 51 | −31308.70007 |  | −0.045 | 0.5960 |
| Our DFT code | r2scan+rvv10 (spin) | 420 | V8O14 | 9.931 | 51 | −31308.47411 |  | 0.058 | 0.9192 |
| Our DFT code | r2scan+rvv10 (spin) | 420 | V8O14 | 9.931 | 51 | −31308.43125 |  | 0.404 | 0.7689 |
| Our DFT code | r2scan+rvv10 (spin) | 420 | V8O14 | 9.931 | 51 | −31308.51644 | 11.7811 11.8334 | 0.386 | 0.7114 |
| Our DFT code | r2scan+rvv10 (spin) | 500 | V8O14 | 9.964 | 37 | −31308.82236 | 11.7805 11.8976 | 0.008 | 0.0400 |
| Our DFT code | r2scan+rvv10 (spin) | 500 | V8O14 | 9.931 | 221 | −31309.44545 |  | 0.019 | 0.0200 |
| Our DFT code | r2scan+rvv10 (spin) | 500 | V8O14 | 9.964 | 88 | −31308.82252 | 11.7564 11.8907 | 0.009 | 0.0399 |
| Our DFT code | r2scan+rvv10 (spin) | 500 | V6O10 | 10.182 | 21 | −23197.76493 |  | −3.228 | 0.2052 |
| Our DFT code | r2scan+rvv10 (spin) | 500 | V6O10 | 10.030 | 31 | −23197.84152 |  | 0.072 | 0.0127 |
| Our DFT code | r2scan+rvv10 | 420 | V6O10 | 10.030 | 36 | −23194.13136 |  | −7.219 | 0.8195 |
| Our DFT code | r2scan+rvv10 (spin) | 420 | V6O10 | 10.030 | 36 | −23197.77822 |  | 0.104 | 0.0154 |
| Our DFT code | r2scan+rvv10 (spin) | 420 | V6O10 | 10.030 | 61 | −23197.13752 |  | 0.585 | 0.4591 |
| Our DFT code | r2scan+rvv10 (spin) | 420 | V6O10 | 10.030 | 61 | −23196.93969 |  | 0.645 | 0.2690 |
| Our DFT code | r2scan+rvv10 (spin) | 420 | V6O10 | 10.030 | 36 | −23197.30154 |  | 0.634 | 0.7945 |
| Our DFT code | r2scan+rvv10 (spin) | 420 | V12O20 | 10.030 | 21 | −46394.57336 |  | 0.183 | 0.1632 |
| Our DFT code | r2scan+rvv10 (spin) | 420 | V12O20 | 10.030 | 21 | −46394.40149 |  | 0.375 | 0.6101 |
| Our DFT code | r2scan+rvv10 (spin) | 500 | V6O10 | 10.066 | 31 | −23197.53094 |  | 0.120 | 0.0270 |
| Our DFT code | r2scan+rvv10 (spin) | 500 | V6O10 | 10.030 | 152 | −23197.84092 |  | 0.063 | 0.0186 |
| Our DFT code | r2scan+rvv10 (spin) | 500 | V6O10 | 10.066 | 162 | −23197.53025 |  | 0.122 | 0.0270 |
| Our DFT code | r2scan+rvv10 (spin) | 500 | V4O6 | 10.055 | 33 | −15086.02869 |  | −2.992 | 0.0935 |
| Our DFT code | r2scan+rvv10 (spin) | 500 | V4O6 | 9.916 | 44 | −15086.04557 |  | 0.079 | 0.0241 |
| Our DFT code | r2scan+rvv10 | 420 | V4O6 | 9.916 | 57 | −15083.58056 |  | −12.171 | 0.6695 |
| Our DFT code | r2scan+rvv10 (spin) | 420 | V4O6 | 9.916 | 57 | −15086.00708 |  | 0.126 | 0.0244 |
| Our DFT code | r2scan+rvv10 (spin) | 420 | V4O6 | 9.916 | 57 | −15085.81898 |  | −1.802 | 0.6685 |
| Our DFT code | r2scan+rvv10 (spin) | 420 | V4O6 | 9.916 | 98 | −15085.87210 |  | −1.843 | 0.3272 |
| Our DFT code | r2scan+rvv10 (spin) | 420 | V4O6 | 9.916 | 57 | −15085.87593 | 12.7054 12.7355 | −1.476 | 0.3514 |
| Our DFT code | r2scan+rvv10 (spin) | 420 | V8O12 | 9.916 | 33 | −30172.07897 |  | −1.331 | 0.3010 |
| Our DFT code | r2scan+rvv10 (spin) | 420 | V8O12 | 9.916 | 33 | −30172.04340 |  | −2.334 | 0.3580 |
| Our DFT code | r2scan+rvv10 (spin) | 420 | V8O12 | 9.916 | 33 | −30171.78581 |  | −1.505 | 0.4938 |
| Our DFT code | r2scan+rvv10 (spin) | 500 | V4O6 | 9.885 | 44 | −15086.06868 | 12.7374 13.0625 | 0.090 | 0.0186 |
| Our DFT code | r2scan+rvv10 (spin) | 500 | V8O12 | 9.783 | 26 | −30172.26250 |  | −0.053 | 0.0279 |
| Our DFT code | r2scan+rvv10 (spin) | 500 | V4O6 | 9.885 | 116 | −15086.06875 | 12.7476 13.0624 | 0.089 | 0.0187 |
| Our DFT code | r2scan+rvv10 (spin) | 500 | V8O12 | 9.783 | 138 | −30172.26073 |  | −0.050 | 0.0252 |
| Our DFT code | r2scan+rvv10 (spin) | 500 | V4O10 | 12.552 | 20 | −17356.50133 | 4.1128 6.1113 | −3.920 | 1.0243 |
| Our DFT code | r2scan+rvv10 | 500 | V4O10 | 12.362 | 15 | −17356.56164 | 4.2869 6.3654 | −0.071 | 0.0209 |
| Our DFT code | r2scan+rvv10 | 500 | V4O10 | 12.332 | 15 | −17356.56194 | 4.3284 6.3938 | −0.014 | 0.0020 |
| Our DFT code | r2scan+rvv10 | 500 | V4O10 | 12.332 | 56 | −17356.56189 | 4.3350 6.3938 | −0.014 | 0.0020 |
| Our DFT code | r2scan+rvv10 (spin) | 500 | V9O21 | 11.620 | 12 | −38202.04742 |  | −3.578 | 0.7937 |
| Our DFT code | r2scan+rvv10 (spin) | 500 | V9O21 | 11.486 | 12 | −38202.15091 |  | 0.022 | 0.0076 |
| Our DFT code | r2scan+rvv10 | 420 | V9O21 | 11.486 | 15 | −38201.61296 |  | −0.792 | 0.4950 |
| Our DFT code | r2scan+rvv10 (spin) | 420 | V9O21 | 11.486 | 15 | −38202.03670 |  | 0.034 | 0.0606 |
| Our DFT code | r2scan+rvv10 (spin) | 420 | V9O21 | 11.486 | 20 | −38201.92847 |  | −0.087 | 0.1507 |
| Our DFT code | r2scan+rvv10 (spin) | 420 | V9O21 | 11.486 | 15 | −38201.92847 |  | −0.087 | 0.1508 |
| Our DFT code | r2scan+rvv10 (spin) | 420 | V9O21 | 11.486 | 15 | −38201.92846 |  | −0.088 | 0.1504 |
| Our DFT code | r2scan+rvv10 (spin) | 420 | V9O21 | 11.486 | 15 | −38202.03670 |  | 0.033 | 0.0606 |
| Our DFT code | r2scan+rvv10 (spin) | 500 | V9O21 | 11.486 | 48 | −38202.16071 |  | 0.006 | 0.0509 |
| Our DFT code | r2scan+rvv10 (spin) | 500 | V6O13 | 11.411 | 20 | −24901.06963 |  | −3.050 | 0.8386 |
| Our DFT code | r2scan+rvv10 (spin) | 500 | V6O13 | 11.281 | 28 | −24901.14463 |  | 0.014 | 0.0058 |
| Our DFT code | r2scan+rvv10 | 420 | V6O13 | 11.281 | 34 | −24900.22606 |  | −1.846 | 0.5491 |
| Our DFT code | r2scan+rvv10 (spin) | 420 | V6O13 | 11.281 | 34 | −24901.06438 |  | 0.038 | 0.0452 |
| Our DFT code | r2scan+rvv10 (spin) | 420 | V6O13 | 11.281 | 34 | −24900.73588 |  | −0.393 | 0.1584 |
| Our DFT code | r2scan+rvv10 (spin) | 420 | V6O13 | 11.281 | 34 | −24900.98663 |  | −0.132 | 0.1615 |
| Our DFT code | r2scan+rvv10 (spin) | 420 | V12O26 | 11.281 | 26 | −49801.28265 | 8.3031 8.3147 | −0.457 | 0.4327 |
| Our DFT code | r2scan+rvv10 (spin) | 420 | V6O13 | 11.281 | 34 | −24900.98664 |  | −0.131 | 0.1620 |
| Our DFT code | r2scan+rvv10 (spin) | 420 | V6O13 | 11.281 | 34 | −24901.06692 |  | 0.043 | 0.0441 |
| Our DFT code | r2scan+rvv10 (spin) | 420 | V12O26 | 11.281 | 22 | −49801.66162 |  | −0.232 | 0.2388 |
| Our DFT code | r2scan+rvv10 (spin) | 420 | V12O26 | 11.281 | 17 | −49802.12401 |  | 0.039 | 0.0434 |
| Our DFT code | r2scan+rvv10 (spin) | 420 | V12O26 | 11.281 | 17 | −49801.97317 |  | −0.139 | 0.1388 |
| Our DFT code | r2scan+rvv10 (spin) | 500 | V6O13 | 11.281 | 124 | −24901.14027 |  | 0.017 | 0.0081 |
| Our DFT code | r2scan+rvv10 (spin) | 500 | Ta4O10 | 11.979 | 21 | −45466.35352 | 8.3860 12.0713 | −1.392 | 0.0730 |
| Our DFT code | r2scan+rvv10 | 500 | Ta4O10 | 11.823 | 16 | −45466.36896 | 8.5740 12.3549 | 0.137 | 0.0364 |
| Our DFT code | r2scan+rvv10 | 500 | Ta4O10 | 11.823 | 72 | −45466.36889 | 8.5740 12.3001 | 0.137 | 0.0364 |
| Our DFT code | r2scan+rvv10 (spin) | 500 | Ta12O29 | 13.975 | 9 | −135827.33269 |  | −0.988 | 0.5481 |
| Our DFT code | r2scan+rvv10 | 500 | Ta12O29 | 13.864 | 14 | −135827.45267 |  | −0.013 | 0.0054 |
| Our DFT code | r2scan+rvv10 (spin) | 420 | Ta12O29 | 13.864 | 14 | −135827.31121 |  | −0.001 | 0.0079 |
| Our DFT code | r2scan+rvv10 | 420 | Ta12O29 | 13.864 | 14 | −135827.31117 |  | −0.001 | 0.0073 |
| Our DFT code | r2scan+rvv10 (spin) | 420 | Ta12O29 | 13.864 | 14 | −135827.31292 |  | 0.006 | 0.0253 |
| Our DFT code | r2scan+rvv10 (spin) | 420 | Ta12O29 | 13.864 | 14 | −135827.31292 |  | 0.006 | 0.0254 |
| Our DFT code | r2scan+rvv10 (spin) | 420 | Ta12O29 | 13.864 | 14 | −135827.31122 |  | −0.001 | 0.0079 |
| Our DFT code | r2scan+rvv10 (spin) | 420 | Ta12O29 | 13.864 | 14 | −135827.31122 |  | −0.001 | 0.0080 |
| Our DFT code | r2scan+rvv10 | 500 | Ta12O29 | 13.864 | 56 | −135827.45867 |  | −0.019 | 0.0355 |
| Our DFT code | r2scan+rvv10 (spin) | 500 | Ta5O12 | 13.020 | 26 | −56546.19542 |  | −0.981 | 0.4740 |
| Our DFT code | r2scan+rvv10 | 500 | Ta5O12 | 12.860 | 37 | −56546.28183 |  | 0.017 | 0.0136 |
| Our DFT code | r2scan+rvv10 (spin) | 420 | Ta5O12 | 12.860 | 46 | −56546.22039 |  | 0.030 | 0.0540 |
| Our DFT code | r2scan+rvv10 | 420 | Ta5O12 | 12.860 | 46 | −56546.22039 |  | 0.033 | 0.0543 |
| Our DFT code | r2scan+rvv10 | 500 | Ta5O12 | 12.860 | 201 | −56546.28151 |  | 0.017 | 0.0356 |

Its other runs
| Program | Run | Functional | Cutoff or basis | Atoms | k-mesh | Charge | Energy (eV) | Levels round the gap (eV) |
| --- | --- | --- | --- | --- | --- | --- | --- | --- |
| VASP | supercell | pbesol | 300 eV | 80 | one point |  | −630.77786 | 3.861 3.967 5.136 5.141 |
| VASP | supercell | pbesol | 300 eV | 81 | one point | -2 | −627.53631 | 3.927 4.057 5.143 5.171 |
| VASP | supercell | pbesol | 300 eV | 81 | one point | -2 | −625.56344 | 4.260 4.453 5.099 5.163 |
| VASP | supercell | pbesol | 300 eV | 81 | one point |  | −635.51759 | 3.701 3.825 3.928 5.140 |
| VASP | supercell | pbesol | 300 eV | 81 | one point |  | −634.47574 | 3.937 4.064 5.159 5.222 |
| VASP | supercell | pbesol | 300 eV | 81 | one point |  | −634.48954 | 3.955 4.046 5.180 5.218 |
| VASP | supercell | pbesol | 300 eV | 81 | one point |  | −634.28877 | 3.925 4.045 5.185 5.209 |
| VASP | supercell | pbesol | 300 eV | 81 | one point |  | −633.47002 | 3.950 4.070 5.174 5.226 |
| VASP | supercell | pbesol | 300 eV | 81 | one point | -1 | −631.57381 | 3.860 3.964 5.137 5.157; 3.779 3.895 4.018 5.147 |
| VASP | supercell | pbesol | 300 eV | 81 | one point | -1 | −629.31801 | 4.047 5.165 5.212 5.243; 3.966 4.059 5.258 5.283 |
| VASP | supercell | r2scan+rvv10 | 420 eV | 80 | one point |  | −1735.08180 | 3.504 3.605 4.954 4.974 |
| VASP | supercell | r2scan+rvv10 | 420 eV | 81 | one point | -2 | −1733.00915 | 3.559 3.683 4.960 4.978 |
| VASP | supercell | r2scan+rvv10 | 420 eV | 81 | one point |  | −1739.32257 | 3.593 3.678 5.004 5.040 |
| VASP | supercell distorted for a carrier | pbesol | 300 eV | 81 | one point | -2 | −627.32702 | 3.953 4.105 5.156 5.192 |
| VASP | supercell distorted for a carrier | pbesol | 300 eV | 81 | one point | -2 | −624.55988 | 3.989 4.162 5.139 5.173 |
| VASP | supercell distorted for a carrier | pbesol | 300 eV | 81 | one point | -2 | −627.39384 | 3.970 4.129 5.146 5.191 |
| VASP | supercell distorted for a carrier | pbesol | 300 eV | 81 | one point | -2 | −627.41299 | 3.964 4.114 5.153 5.191 |
| VASP | supercell distorted for a carrier | pbesol | 300 eV | 81 | one point | -2 | −627.48785 | 3.967 4.119 5.152 5.191 |
| VASP | supercell | pbesol | 300 eV | 80 | one point |  | −630.77651 | 3.860 3.966 5.134 5.140 |
